# A search for the easiest hydrolysis for F1-1: K5Mn5Se3Br9

Its self-consistent runs, the preliminary ones and those for corrections included. Energies and band edges depend on the cutoff and k-points, and different programs and functionals share no zero
| Program | Functional | Cutoff (eV) | Cell | Å³/atom | k-points | Energy (eV) | Pressure (GPa) | Largest force (eV/Å) |
| --- | --- | --- | --- | --- | --- | --- | --- | --- |
| VASP | r2scan+rvv10 (spin) | 500 | Mn2Se2 | 20.629 | 10 | −63.75210 |  | 0.0000 |
| VASP | r2scan+rvv10 (spin) | 600 | Mn2Se2 | 20.447 | 10 | −63.77496 | 0.106 | 0.0000 |
| VASP | r2scan+rvv10 (spin) | 600 | Mn2Se2 | 20.380 | 21 | −63.79123 | 0.049 | 0.0000 |
| VASP | r2scan+rvv10 (spin) | 500 | Mn2Se2 | 20.380 | 30 | −64.11604 |  | 0.0000 |
| VASP | r2scan+rvv10 (spin) | 500 | Mn2Se2 | 20.380 | 30 | −63.77420 |  | 0.0000 |
| VASP | r2scan+rvv10 (spin) | 500 | Mn4Se4 | 20.380 | 55 | −127.95831 |  | 0.1312 |
| VASP | r2scan+rvv10 (spin) | 500 | Mn2Se2 | 20.380 | 50 | −63.77417 |  | 0.0000 |
| VASP | r2scan+rvv10 (spin) | 500 | Mn4Se4 | 20.380 | 39 | −127.89811 |  | 0.0191 |
| VASP | r2scan+rvv10 (spin) | 500 | Mn4Se4 | 20.380 | 39 | −128.01638 |  | 0.0714 |
| VASP | r2scan+rvv10 (spin) | 600 | Mn2Se2 | 19.524 | 8 | −64.12180 | 0.080 | 0.0000 |
| VASP | r2scan+rvv10 (spin) | 600 | Mn2Se2 | 19.524 | 30 | −64.17398 | −0.031 | 0.0000 |
| VASP | r2scan+rvv10 (spin) | 500 | K4Mn4Br12 | 28.958 | 5 | −284.58153 |  | 0.0413 |
| VASP | r2scan+rvv10 (spin) | 600 | K4Mn4Br12 | 27.888 | 4 | −284.69093 | 0.003 | 0.0023 |
| VASP | r2scan+rvv10 (spin) | 500 | K4Mn4Br12 | 27.888 | 5 | −284.64374 |  | 0.0125 |
| VASP | r2scan+rvv10 (spin) | 500 | K4Mn4Br12 | 27.888 | 5 | −284.64651 |  | 0.0053 |
| VASP | r2scan+rvv10 (spin) | 500 | K4Mn4Br12 | 27.888 | 5 | −284.65031 |  | 0.0062 |
| VASP | r2scan+rvv10 (spin) | 600 | K4Mn4Br12 | 27.888 | 16 | −284.70297 | 0.014 | 0.0050 |
| VASP | r2scan+rvv10 (spin) | 500 | K8Mn2Br12 | 32.987 | 4 | −293.40347 |  | 0.0446 |
| VASP | r2scan+rvv10 (spin) | 600 | K8Mn2Br12 | 31.627 | 2 | −293.50668 | −0.000 | 0.0014 |
| VASP | r2scan+rvv10 (spin) | 500 | K8Mn2Br12 | 31.627 | 4 | −293.47887 |  | 0.0069 |
| VASP | r2scan+rvv10 (spin) | 500 | K8Mn2Br12 | 31.627 | 4 | −293.47726 |  | 0.0062 |
| VASP | r2scan+rvv10 (spin) | 600 | K8Mn2Br12 | 31.627 | 8 | −293.51978 | 0.015 | 0.0048 |
| VASP | r2scan+rvv10 | 600 | O1H2 | 650.000 | 1 | −15.06425 | −0.002 | 0.0013 |
| VASP | r2scan+rvv10 | 600 | O1H2 | 650.000 | 1 | −15.06427 | −0.002 | 0.0012 |
| VASP | r2scan+rvv10 | 600 | Se1H2 | 650.000 | 1 | −20.67330 | −0.001 | 0.0004 |
| VASP | r2scan+rvv10 (spin) | 500 | Mn2O2H2Br2 | 15.296 | 15 | −87.70847 |  | 0.0757 |
| VASP | r2scan+rvv10 (spin) | 600 | Mn2O2H2Br2 | 15.365 | 13 | −87.73738 | −0.006 | 0.0112 |
| VASP | r2scan+rvv10 (spin) | 500 | Mn2O2H2Br2 | 15.365 | 13 | −87.71613 |  | 0.0573 |
| VASP | r2scan+rvv10 (spin) | 500 | Mn2O2H2Br2 | 15.365 | 13 | −87.71052 |  | 0.0581 |
| VASP | r2scan+rvv10 (spin) | 500 | Mn4O4H4Br4 | 15.365 | 9 | −175.43492 |  | 0.0639 |
| VASP | r2scan+rvv10 (spin) | 500 | Mn2O2H2Br2 | 15.365 | 18 | −87.71061 |  | 0.0570 |
| VASP | r2scan+rvv10 (spin) | 500 | Mn4O4H4Br4 | 15.365 | 9 | −175.43140 |  | 0.0575 |
| VASP | r2scan+rvv10 (spin) | 600 | Mn2O2H2Br2 | 15.365 | 50 | −87.74429 | −0.164 | 0.0251 |
| VASP | r2scan+rvv10 (spin) | 500 | K1Br1 | 36.099 | 8 | −25.18646 |  | 0.0000 |
| VASP | r2scan+rvv10 | 600 | K1Br1 | 34.927 | 8 | −25.19224 | 0.014 | 0.0000 |
| VASP | r2scan+rvv10 | 600 | K1Br1 | 34.927 | 20 | −25.19265 | 0.019 | 0.0000 |
